# A search for the first decomposition for F1-1: Na15TaVSbO15

Its self-consistent runs, the preliminary ones and those for corrections included. Energies and band edges depend on the cutoff and k-points, and different programs and functionals share no zero
| Program | Functional | Cutoff (eV) | Cell | Å³/atom | k-points | Energy (eV) | Pressure (GPa) | Largest force (eV/Å) |
| --- | --- | --- | --- | --- | --- | --- | --- | --- |
| VASP | r2scan+rvv10 (spin) | 500 | Na2O1 | 13.767 | 10 | −16.54426 |  | 0.0000 |
| VASP | r2scan+rvv10 | 600 | Na2O1 | 13.576 | 8 | −16.54384 | −0.016 | 0.0000 |
| VASP | r2scan+rvv10 | 600 | Na2O1 | 13.576 | 29 | −16.54560 | 0.182 | 0.0000 |
| VASP | r2scan+rvv10 (spin) | 500 | Na10Sb2O10 | 13.787 | 8 | −179.69663 |  | 0.0956 |
| VASP | r2scan+rvv10 | 600 | Na10Sb2O10 | 13.542 | 6 | −179.70047 | 0.100 | 0.0155 |
| VASP | r2scan+rvv10 | 600 | Na10Sb2O10 | 13.542 | 22 | −179.70322 | 0.138 | 0.0232 |
| VASP | r2scan+rvv10 (spin) | 500 | Na12Ta4O16 | 12.094 | 8 | −416.73594 |  | 0.1168 |
| VASP | r2scan+rvv10 | 600 | Na12Ta4O16 | 11.899 | 6 | −416.77790 | −0.014 | 0.0225 |
| VASP | r2scan+rvv10 | 600 | Na12Ta4O16 | 11.899 | 24 | −416.77931 | −0.016 | 0.0216 |
| VASP | r2scan+rvv10 (spin) | 500 | Na20V4O20 | 14.091 | 5 | −337.13320 |  | 0.4589 |
| VASP | r2scan+rvv10 | 600 | Na20V4O20 | 13.364 | 4 | −337.52496 | 0.076 | 0.0226 |
| VASP | r2scan+rvv10 | 600 | Na20V4O20 | 13.364 | 15 | −337.52640 | 0.158 | 0.0213 |
| VASP | r2scan+rvv10 (spin) | 500 | Na6Sb2 | 29.037 | 8 | −74.83797 |  | 0.0082 |
| VASP | r2scan+rvv10 | 600 | Na6Sb2 | 28.622 | 8 | −74.84771 | −0.001 | 0.0018 |
| VASP | r2scan+rvv10 | 600 | Na6Sb2 | 28.622 | 21 | −74.87872 | 0.055 | 0.0012 |
| VASP | r2scan+rvv10 (spin) | 500 | Na12Sb4O12 | 15.116 | 4 | −258.58635 |  | 0.0434 |
| VASP | r2scan+rvv10 | 600 | Na12Sb4O12 | 14.816 | 3 | −258.61634 | −0.005 | 0.0098 |
| VASP | r2scan+rvv10 | 600 | Na12Sb4O12 | 14.816 | 8 | −258.62301 | 0.048 | 0.0081 |
